# Fermi surface and conduction: Yb4Pb3Se3N12, polymorph S26

The nominal charges in Yb4Pb3Se3N12 are Yb +3, Pb +4, Se +4 and N -3.

The Fermi surface of state S26, which stands for 100% of the polymorph at 300 K (VASP, r²SCAN+U; no spin–orbit coupling; BoltzTraP2; directions are Cartesian; ± is the change on a mesh twice as coarse)
| Quantity at 300 K | Value |
| --- | --- |
| Bands that are partly filled | 4 |
| The widest one's width (eV) | 1.11 |
| States per eV and atom | 0.018 ± 0.014 |
| Mean σ/τ (10¹⁹ S/(m s)) | 0.4 ± 0.4 |
| Unscreened plasma energy along (0.00, 0.00, 1.00) (eV) | under 0.01 |
| Unscreened plasma energy along (1.00, 0.07, 0.00) (eV) | 0.5 ± 0.4 |
| Unscreened plasma energy along (−0.07, 1.00, 0.00) (eV) | 0.6 ± 0.5 |
| Root mean square speed (10⁶ m/s) | 0.32 |
| Resistivity times free path, for grains side by side (10⁻¹⁶ Ω m²) | 1000 ± 5000 |
| Seebeck coefficient with one time between collisions (μV/K) | +0 ± 15 |

Spins
4 atoms start with a moment (opposed, as in the lowest of the calculated orders that fit this cell), and on the density's mesh the cell ends with 0.00 μB. The moments are kept fully ordered at every temperature. U − J is 5.5 eV on Yb, as fixed by matching HSE06's moment in this compound.

Conditions
The crystal conducts over twenty times worse along (0.00, 0.00, 1.00) than across it, so band transport hardly applies that way. Spin–orbit coupling is left out, though it's strong in the open f shell of Yb. So the moments are of spin alone, and wherever f states carry the current these values may be off by far more than their error bars. That shell's filling is the one in which the run settled, and wasn't compared with others.

Wall time and hardware
VASP, r²SCAN+U, the density and the bands on the dense mesh, with their sums; 22 atoms; 20484 s on 60 CPUs (AMD EPYC)
